# More states and competing phases in DFT: Li2Pb3XeO9

DFT here is VASP in r²SCAN+rVV10.

S193, as DFT relaxed it:
P1; a 6.631, b 12.134, c 13.665, α 66.3, β 77.2, γ 76.2
Li 0.209 0.691 0.904
Li 0.395 0.130 0.234
Li 0.454 0.691 0.654
Li 0.645 0.129 0.985
Li 0.705 0.691 0.403
Li 0.895 0.130 0.735
Li 0.956 0.691 0.153
Li 0.142 0.127 0.485
Pb 0.423 0.741 0.063
Pb 0.891 0.905 0.941
Pb 0.899 0.060 0.326
Pb 0.674 0.740 0.813
Pb 0.142 0.905 0.691
Pb 0.150 0.061 0.075
Pb 0.924 0.739 0.564
Pb 0.394 0.905 0.441
Pb 0.398 0.062 0.826
Pb 0.173 0.740 0.314
Pb 0.642 0.905 0.191
Pb 0.648 0.061 0.577
Xe 0.089 0.447 0.990
Xe 0.528 0.364 0.186
Xe 0.350 0.445 0.717
Xe 0.621 0.451 0.442
O 0.626 0.004 0.303
O 0.948 0.796 0.837
O 0.522 0.877 0.896
O 0.125 0.756 0.017
O 0.003 0.381 0.261
O 0.572 0.626 0.974
O 0.147 0.387 0.459
O 0.195 0.076 0.363
O 0.721 0.163 0.415
O 0.875 0.003 0.053
O 0.197 0.797 0.586
O 0.771 0.875 0.646
O 0.376 0.755 0.767
O 0.692 0.305 0.954
O 0.829 0.625 0.725
O 0.975 0.491 0.224
O 0.445 0.077 0.113
O 0.968 0.163 0.164
O 0.125 0.004 0.803
O 0.447 0.797 0.337
O 0.020 0.874 0.397
O 0.626 0.753 0.517
O 0.956 0.309 0.696
O 0.079 0.625 0.476
O 0.724 0.398 0.879
O 0.693 0.078 0.863
O 0.211 0.166 0.913
O 0.375 0.004 0.553
O 0.698 0.795 0.087
O 0.272 0.876 0.146
O 0.876 0.755 0.267
O 0.240 0.292 0.450
O 0.326 0.626 0.225
O 0.888 0.416 0.653
O 0.943 0.076 0.615
O 0.463 0.166 0.663
Li has 3 or 4 O at 1.92–2.21 Å; Pb has 5 or 6 O at 2.07–2.28 Å; O–O contacts of 1.21 Å.

The relaxation of S193 on the coarser k-mesh, printed by the script:
step    energy/eV  volume/Å³  force/(eV/Å)  pressure/GPa  cycles
   1   -1057.6467      969.8        0.3425         2.316      22
   2  -1057.64453     982.22        0.3606         1.967      15
   3  -1057.87107    971.884        0.1096         0.448      14
   4  -1057.87806    974.309        0.0964        -0.145      11
   5  -1057.88865    972.933        0.0727        -0.169      13
   6  -1057.88963     970.94        0.0706        -0.015      12
   7  -1057.89554    970.827        0.0321         0.024      11
   8  -1057.89593    973.711        0.0571        -0.164      11
   9  -1057.89928    971.589         0.045        -0.081      11
  10  -1057.89812    969.438        0.0416         0.023      12
  11  -1057.90056    970.743        0.0502        -0.023      12
  12  -1057.90087    970.985        0.0817        -0.063      11
  13  -1057.90207    970.806        0.1039        -0.062      11
  14   -1057.9027    970.551        0.0735        -0.048      11
  15  -1057.90366    970.275        0.0755        -0.055      11
  16  -1057.90419    970.129        0.1604        -0.068      11
  17  -1057.90531    969.746        0.1298        -0.072      11
  18  -1057.90604    968.797        0.1031        -0.027      11
  19  -1057.90667    967.461        0.2852        -0.048      11
  20  -1057.90584    968.309        0.2808        -0.013      11
  21  -1057.90724    968.837        0.1015        -0.079      11
  22  -1057.90836    968.272        0.0984        -0.035      11
  23  -1057.90963    968.032        0.0187        -0.067      11

VASP's OSZICAR for S193, on the final 4×2×2 k-mesh:
       N       E                     dE             d eps       ncg     rms          rms(c)
DAV:   1     0.989563414177E+04    0.98956E+04   -0.22000E+05 18300   0.247E+03
DAV:   2     0.201056995327E+04   -0.78851E+04   -0.72873E+04 16488   0.103E+03
DAV:   3    -0.528198233688E+03   -0.25388E+04   -0.23280E+04 18240   0.582E+02
DAV:   4    -0.120046115048E+04   -0.67226E+03   -0.64639E+03 26364   0.350E+02
DAV:   5    -0.124797199627E+04   -0.47511E+02   -0.45642E+02 26268   0.955E+01
DAV:   6    -0.125013983878E+04   -0.21678E+01   -0.21385E+01 26460   0.213E+01    0.443E+01
DAV:   7    -0.106952622914E+04    0.18061E+03   -0.56235E+01 24612   0.644E+01    0.279E+01
DAV:   8    -0.105822678299E+04    0.11299E+02   -0.53320E+01 26700   0.360E+01    0.175E+01
DAV:   9    -0.105883114344E+04   -0.60436E+00   -0.62081E+00 26076   0.942E+00    0.152E+01
DAV:  10    -0.105840503418E+04    0.42611E+00   -0.70136E+00 24660   0.151E+01    0.509E+00
DAV:  11    -0.105806981069E+04    0.33522E+00   -0.12010E+00 24816   0.783E+00    0.245E+00
DAV:  12    -0.105802959445E+04    0.40216E-01   -0.70396E-01 26508   0.356E+00    0.135E+00
DAV:  13    -0.105801333658E+04    0.16258E-01   -0.12738E-01 25212   0.226E+00    0.884E-01
DAV:  14    -0.105799423174E+04    0.19105E-01   -0.46274E-02 25116   0.110E+00    0.690E-01
DAV:  15    -0.105797711282E+04    0.17119E-01   -0.29736E-02 25176   0.106E+00    0.358E-01
DAV:  16    -0.105797429185E+04    0.28210E-02   -0.20922E-02 24600   0.500E-01    0.215E-01
DAV:  17    -0.105797258819E+04    0.17037E-02   -0.28770E-03 24924   0.356E-01    0.112E-01
DAV:  18    -0.105797224134E+04    0.34685E-03   -0.19677E-03 24108   0.194E-01    0.566E-02
DAV:  19    -0.105797222341E+04    0.17931E-04   -0.40232E-04 23160   0.847E-02    0.443E-02
DAV:  20    -0.105797224670E+04   -0.23291E-04   -0.81656E-05 16308   0.590E-02    0.264E-02
DAV:  21    -0.105797224231E+04    0.43876E-05   -0.30591E-05 12204   0.341E-02
   1 F= -.10579722E+04 E0= -.10579722E+04  d E =-.209104E-41  mag=     7.9999

S171, as DFT relaxed it:
P1; a 6.646, b 10.319, c 11.405, α 80.9, β 75.2, γ 74.9
Li 0.710 0.948 0.326
Li 0.682 0.362 0.886
Li 0.713 0.613 0.324
Li 0.681 0.029 0.886
Li 0.713 0.281 0.324
Li 0.677 0.696 0.888
Pb 0.182 0.714 0.258
Pb 0.729 0.150 0.101
Pb 0.246 0.592 0.937
Pb 0.183 0.381 0.258
Pb 0.730 0.817 0.102
Pb 0.247 0.259 0.936
Pb 0.182 0.047 0.257
Pb 0.730 0.483 0.101
Pb 0.247 0.926 0.937
Xe 0.448 0.641 0.559
Xe 0.444 0.274 0.559
Xe 0.994 0.023 0.642
O 0.892 0.308 0.994
O 0.536 0.999 0.201
O 0.183 0.746 0.072
O 0.835 0.103 0.270
O 0.884 0.390 0.702
O 0.170 0.531 0.362
O 0.916 0.675 0.608
O 0.577 0.535 0.949
O 0.287 0.439 0.821
O 0.892 0.975 0.995
O 0.536 0.665 0.201
O 0.185 0.412 0.071
O 0.835 0.770 0.272
O 0.561 0.921 0.623
O 0.170 0.198 0.362
O 0.890 0.379 0.598
O 0.578 0.202 0.947
O 0.292 0.104 0.822
O 0.891 0.642 0.995
O 0.537 0.332 0.200
O 0.185 0.080 0.071
O 0.836 0.436 0.271
O 0.903 0.687 0.714
O 0.171 0.865 0.362
O 0.563 0.947 0.516
O 0.577 0.869 0.949
O 0.293 0.771 0.823
Li has 3 or 4 O at 1.91–2.20 Å; Pb has 5 or 6 O at 2.07–2.27 Å; O–O contacts of 1.21 Å.

The relaxation of S171 on the coarser k-mesh, printed by the script:
step   energy/eV  volume/Å³  force/(eV/Å)  pressure/GPa  cycles
   1  -793.32907    726.064        0.3353         2.306      22
   2  -793.33476    737.716        0.3305         1.817      16
   3  -793.48484    733.633        0.1158         0.515      15
   4  -793.50314    728.489        0.1201         0.055      14
   5  -793.50456    726.952         0.096        -0.129      12
   6  -793.50868    729.362        0.0449        -0.107      14
   7  -793.50312    730.889        0.1176         0.064      12
   8  -793.51147    729.647        0.0466        -0.018      11
   9  -793.51227    728.811        0.0579        -0.021      12
  10  -793.51353    728.702        0.0523        -0.047      11
  11  -793.51337    728.552        0.0522        -0.043      11
  12  -793.51462    728.552        0.0616        -0.059      11
  13  -793.51517    727.126        0.0972        -0.025      11
  14  -793.51628    727.269        0.0985        -0.029      11
  15  -793.51748    727.817        0.1345        -0.082      11
  16  -793.51772    726.799         0.235        -0.059      11
  17  -793.51872    726.424        0.0864        -0.019      11
  18  -793.51864    725.855        0.0955        -0.001      11
  19  -793.51926    726.758        0.0435        -0.008      11
  20  -793.51939    726.969        0.1103        -0.061      11
  21  -793.51964    726.589        0.0222        -0.037      11

VASP's OSZICAR for S171, on the final 4×3×2 k-mesh:
       N       E                     dE             d eps       ncg     rms          rms(c)
DAV:   1     0.751366767044E+04    0.75137E+04   -0.16357E+05 15608   0.248E+03
DAV:   2     0.149959920077E+04   -0.60141E+04   -0.55719E+04 14464   0.102E+03
DAV:   3    -0.389720277628E+03   -0.18893E+04   -0.17340E+04 15552   0.587E+02
DAV:   4    -0.896885186086E+03   -0.50716E+03   -0.48672E+03 22904   0.351E+02
DAV:   5    -0.935290509518E+03   -0.38405E+02   -0.36692E+02 22824   0.100E+02
DAV:   6    -0.937106729719E+03   -0.18162E+01   -0.17799E+01 23088   0.225E+01    0.386E+01
DAV:   7    -0.801992329574E+03    0.13511E+03   -0.48110E+01 21408   0.646E+01    0.243E+01
DAV:   8    -0.793859290839E+03    0.81330E+01   -0.37461E+01 23136   0.346E+01    0.154E+01
DAV:   9    -0.794135527250E+03   -0.27624E+00   -0.47555E+00 22832   0.984E+00    0.132E+01
DAV:  10    -0.793791919736E+03    0.34361E+00   -0.48159E+00 21560   0.145E+01    0.395E+00
DAV:  11    -0.793618086401E+03    0.17383E+00   -0.82045E-01 20952   0.736E+00    0.210E+00
DAV:  12    -0.793585309044E+03    0.32777E-01   -0.44176E-01 22928   0.333E+00    0.107E+00
DAV:  13    -0.793575734386E+03    0.95747E-02   -0.79661E-02 21912   0.207E+00    0.790E-01
DAV:  14    -0.793561200383E+03    0.14534E-01   -0.38462E-02 21640   0.118E+00    0.637E-01
DAV:  15    -0.793549324668E+03    0.11876E-01   -0.22936E-02 22232   0.106E+00    0.304E-01
DAV:  16    -0.793547420686E+03    0.19040E-02   -0.14561E-02 21848   0.510E-01    0.188E-01
DAV:  17    -0.793546012408E+03    0.14083E-02   -0.19134E-03 21648   0.327E-01    0.994E-02
DAV:  18    -0.793545701625E+03    0.31078E-03   -0.16042E-03 21456   0.221E-01    0.476E-02
DAV:  19    -0.793545713630E+03   -0.12005E-04   -0.40365E-04 21136   0.965E-02    0.411E-02
DAV:  20    -0.793545712499E+03    0.11310E-05   -0.38314E-05 12672   0.544E-02
   1 F= -.79354571E+03 E0= -.79354571E+03  d E =-.594142E-33  mag=     5.9999

S647, as DFT relaxed it:
P1; a 5.670, b 7.730, c 14.481, α 86.8, β 81.5, γ 68.7
Li 0.075 0.505 0.053
Li 0.003 0.315 0.935
Li 0.933 0.814 0.116
Li 0.093 0.006 0.002
Pb 0.781 0.289 0.182
Pb 0.645 0.355 0.815
Pb 0.480 0.859 0.234
Pb 0.903 0.789 0.868
Pb 0.478 0.668 0.032
Pb 0.484 0.168 0.017
Xe 0.119 0.553 0.609
Xe 0.385 0.984 0.696
O 0.737 0.542 0.911
O 0.450 0.415 0.095
O 0.504 0.915 0.955
O 0.652 0.042 0.139
O 0.290 0.091 0.452
O 0.120 0.574 0.301
O 0.224 0.858 0.141
O 0.838 0.132 0.915
O 0.751 0.631 0.137
O 0.315 0.353 0.906
O 0.092 0.742 0.993
O 0.068 0.246 0.059
O 0.598 0.434 0.411
O 0.857 0.904 0.445
O 0.866 0.963 0.366
O 0.645 0.569 0.430
O 0.179 0.406 0.301
O 0.076 0.190 0.483
Li has 4 or 5 O at 1.88–2.33 Å; Pb has 3 or 6 O at 2.12–2.43 Å; O–O contacts of 1.21 Å.

The relaxation of S647 on the coarser k-mesh, printed by the script:
step   energy/eV  volume/Å³  force/(eV/Å)  pressure/GPa  cycles
   1  -528.62992    613.537        0.4873         1.034      24
   2  -528.63782    602.115        0.4994         1.269      15
   3  -528.71987      597.1        0.1665         0.415      15
   4  -528.73789    591.147        0.1224         0.163      14
   5  -528.74159    587.444        0.0483        -0.091      14
   6  -528.74353    585.388        0.0947        -0.096      12
   7  -528.74439    583.888        0.1469        -0.039      11
   8  -528.74549    583.754        0.1277         0.007      12
   9  -528.74578    587.293        0.0417        -0.086      15
  10  -528.74641    585.038        0.0191        -0.027      11

VASP's OSZICAR for S647, on the final 5×3×2 k-mesh:
       N       E                     dE             d eps       ncg     rms          rms(c)
DAV:   1     0.454572576995E+04    0.45457E+04   -0.11251E+05 12680   0.226E+03
DAV:   2     0.871295842596E+03   -0.36744E+04   -0.33929E+04 11344   0.956E+02
DAV:   3    -0.322185891830E+03   -0.11935E+04   -0.11046E+04 12792   0.552E+02
DAV:   4    -0.611128884139E+03   -0.28894E+03   -0.27993E+03 17664   0.324E+02
DAV:   5    -0.628742619955E+03   -0.17614E+02   -0.16962E+02 17664   0.859E+01
DAV:   6    -0.629605496592E+03   -0.86288E+00   -0.84606E+00 18080   0.178E+01    0.377E+01
DAV:   7    -0.536060505328E+03    0.93545E+02   -0.58128E+01 16320   0.624E+01    0.237E+01
DAV:   8    -0.532236958372E+03    0.38235E+01   -0.17134E+01 18176   0.255E+01    0.174E+01
DAV:   9    -0.530312734258E+03    0.19242E+01   -0.55528E+00 18280   0.153E+01    0.120E+01
DAV:  10    -0.529183485937E+03    0.11292E+01   -0.26791E+00 17832   0.116E+01    0.389E+00
DAV:  11    -0.529085545049E+03    0.97941E-01   -0.98589E-01 16992   0.626E+00    0.185E+00
DAV:  12    -0.528985285014E+03    0.10026E+00   -0.11765E-01 17568   0.277E+00    0.106E+00
DAV:  13    -0.528893511380E+03    0.91774E-01   -0.36848E-02 17312   0.206E+00    0.798E-01
DAV:  14    -0.528780213190E+03    0.11330E+00   -0.83637E-02 17056   0.303E+00    0.469E-01
DAV:  15    -0.528750194805E+03    0.30018E-01   -0.71113E-02 17104   0.214E+00    0.421E-01
DAV:  16    -0.528748171865E+03    0.20229E-02   -0.32735E-02 16304   0.110E+00    0.211E-01
DAV:  17    -0.528747332724E+03    0.83914E-03   -0.51736E-03 17144   0.554E-01    0.136E-01
DAV:  18    -0.528747940970E+03   -0.60825E-03   -0.21262E-03 14784   0.295E-01    0.907E-02
DAV:  19    -0.528748108823E+03   -0.16785E-03   -0.68259E-04 16088   0.205E-01    0.612E-02
DAV:  20    -0.528748217277E+03   -0.10845E-03   -0.65965E-04 15688   0.180E-01    0.315E-02
DAV:  21    -0.528748243416E+03   -0.26139E-04   -0.13138E-04 13008   0.942E-02    0.226E-02
DAV:  22    -0.528748253925E+03   -0.10509E-04   -0.31780E-05 10136   0.448E-02    0.105E-02
DAV:  23    -0.528748257404E+03   -0.34794E-05   -0.10755E-05  8032   0.296E-02
   1 F= -.52874826E+03 E0= -.52874826E+03  d E =-.354439E-44  mag=     8.0000

S669, as DFT relaxed it:
P1; a 5.664, b 7.737, c 28.916, α 87.5, β 89.4, γ 68.5
Li 0.890 0.497 0.028
Li 0.505 0.694 0.467
Li 0.012 0.182 0.058
Li 0.387 0.999 0.500
Li 0.390 0.494 0.527
Li 0.004 0.698 0.967
Li 0.510 0.179 0.558
Li 0.889 0.002 0.001
Pb 0.137 0.706 0.090
Pb 0.904 0.667 0.408
Pb 0.425 0.125 0.116
Pb 0.628 0.229 0.435
Pb 0.494 0.338 0.016
Pb 0.494 0.838 0.008
Pb 0.636 0.703 0.590
Pb 0.403 0.671 0.908
Pb 0.922 0.123 0.616
Pb 0.128 0.232 0.935
Pb 0.993 0.335 0.516
Pb 0.993 0.835 0.508
Xe 0.497 0.491 0.309
Xe 0.209 0.052 0.346
Xe 0.996 0.493 0.809
Xe 0.711 0.054 0.846
O 0.780 0.471 0.455
O 0.500 0.585 0.047
O 0.996 0.094 0.478
O 0.284 0.953 0.069
O 0.557 0.875 0.231
O 0.762 0.413 0.145
O 0.713 0.136 0.070
O 0.675 0.881 0.458
O 0.187 0.363 0.069
O 0.202 0.661 0.453
O 0.394 0.264 0.497
O 0.895 0.755 0.029
O 0.250 0.516 0.199
O 0.907 0.118 0.225
O 0.996 0.029 0.191
O 0.192 0.385 0.211
O 0.700 0.578 0.151
O 0.767 0.776 0.244
O 0.280 0.474 0.955
O 0.999 0.582 0.547
O 0.497 0.098 0.978
O 0.783 0.950 0.569
O 0.057 0.873 0.731
O 0.264 0.410 0.645
O 0.211 0.133 0.570
O 0.175 0.885 0.958
O 0.685 0.360 0.568
O 0.702 0.666 0.952
O 0.895 0.268 0.997
O 0.395 0.753 0.529
O 0.753 0.507 0.699
O 0.401 0.117 0.725
O 0.494 0.028 0.692
O 0.690 0.380 0.712
O 0.199 0.576 0.651
O 0.267 0.773 0.743
Li has 4 or 5 O at 1.88–2.34 Å; Pb has 3 or 6 O at 2.12–2.43 Å; O–O contacts of 1.21 Å.

The relaxation of S669 on the coarser k-mesh, printed by the script:
step    energy/eV  volume/Å³  force/(eV/Å)  pressure/GPa  cycles
   1  -1057.18062   1242.952        0.4918         1.019      25
   2  -1057.19367   1226.032        0.5147         1.185      15
   3  -1057.29245   1215.836         0.367         0.817      15
   4  -1057.35218   1206.656         0.243         0.531      15
   5  -1057.38645   1197.803         0.148         0.318      15
   6   -1057.4074   1189.054         0.107         0.139      14
   7  -1057.42181   1184.156        0.1322        -0.105      11
   8  -1057.42981   1178.998        0.1305        -0.158      13
   9  -1057.43215   1178.998        0.1337        -0.153      24
  10  -1057.42528   1162.554        0.1154          0.04      14
  11   -1057.4399   1178.085        0.0322        -0.035      17

VASP's OSZICAR for S669, on the final 5×3×1 k-mesh:
       N       E                     dE             d eps       ncg     rms          rms(c)
DAV:   1     0.941421317923E+04    0.94142E+04   -0.22142E+05 11976   0.228E+03
DAV:   2     0.178421314391E+04   -0.76300E+04   -0.70917E+04 11136   0.944E+02
DAV:   3    -0.600197640740E+03   -0.23844E+04   -0.21991E+04 12420   0.565E+02
DAV:   4    -0.121470211478E+04   -0.61450E+03   -0.59280E+03 17544   0.328E+02
DAV:   5    -0.125668535739E+04   -0.41983E+02   -0.40169E+02 17640   0.909E+01
DAV:   6    -0.125892816756E+04   -0.22428E+01   -0.21801E+01 17700   0.203E+01    0.528E+01
DAV:   7    -0.107170687242E+04    0.18722E+03   -0.88060E+01 16404   0.626E+01    0.335E+01
DAV:   8    -0.106484992137E+04    0.68570E+01   -0.34655E+01 17712   0.252E+01    0.249E+01
DAV:   9    -0.106083743203E+04    0.40125E+01   -0.10316E+01 18348   0.147E+01    0.173E+01
DAV:  10    -0.105815428853E+04    0.26831E+01   -0.70755E+00 17448   0.137E+01    0.487E+00
DAV:  11    -0.105815924896E+04   -0.49604E-02   -0.23608E+00 16440   0.721E+00    0.273E+00
DAV:  12    -0.105799188987E+04    0.16736E+00   -0.23543E-01 17604   0.226E+00    0.158E+00
DAV:  13    -0.105780203670E+04    0.18985E+00   -0.66041E-02 17340   0.205E+00    0.110E+00
DAV:  14    -0.105757916842E+04    0.22287E+00   -0.13590E-01 16800   0.262E+00    0.608E-01
DAV:  15    -0.105747705319E+04    0.10212E+00   -0.12504E-01 17028   0.200E+00    0.564E-01
DAV:  16    -0.105744631427E+04    0.30739E-01   -0.72097E-02 16812   0.148E+00    0.263E-01
DAV:  17    -0.105744017246E+04    0.61418E-02   -0.28402E-02 16092   0.752E-01    0.197E-01
DAV:  18    -0.105744017688E+04   -0.44158E-05   -0.74999E-03 15528   0.355E-01    0.149E-01
DAV:  19    -0.105743970051E+04    0.47637E-03   -0.29957E-03 15468   0.340E-01    0.746E-02
DAV:  20    -0.105743995523E+04   -0.25472E-03   -0.20997E-03 15552   0.172E-01    0.507E-02
DAV:  21    -0.105744001017E+04   -0.54945E-04   -0.20612E-04 12684   0.825E-02    0.346E-02
DAV:  22    -0.105744002902E+04   -0.18845E-04   -0.10393E-04 10908   0.585E-02    0.192E-02
DAV:  23    -0.105744003489E+04   -0.58750E-05   -0.31001E-05  7920   0.413E-02
   1 F= -.10574400E+04 E0= -.10574400E+04  d E =-.461195E-27  mag=    16.0001

S314, as DFT relaxed it:
Cm; a 16.600, b 6.700, c 10.614, α 90.0, β 122.5, γ 90.0
Li 4b 0.037 0.250 0.609
Li 4b 0.793 0.751 0.458
Pb 2a 0.925 0.000 0.326
Pb 4b 0.310 0.751 0.999
Pb 2a 0.210 0.000 0.667
Pb 2a 0.923 0.500 0.326
Pb 2a 0.209 0.500 0.667
Xe 2a 0.054 0.500 0.939
Xe 2a 0.975 0.000 0.772
O 4b 0.891 0.251 0.425
O 2a 0.058 0.000 0.532
O 2a 0.786 0.000 0.110
O 2a 0.691 0.500 0.297
O 4b 0.178 0.249 0.779
O 4b 0.245 0.250 0.579
O 4b 0.949 0.252 0.213
O 2a 0.341 0.000 0.895
O 2a 0.607 0.500 0.197
O 2a 0.057 0.500 0.535
O 2a 0.782 0.500 0.106
O 2a 0.698 0.000 0.318
O 2a 0.341 0.500 0.897
O 2a 0.117 0.500 0.292
Li has 2 or 4 O at 1.84–2.15 Å (uncounted ones from 2.23); Pb has 6 O at 2.11–2.28 Å; O–O contacts of 1.21 Å.

The relaxation of S314 on the coarser k-mesh, printed by the script:
step   energy/eV  volume/Å³  force/(eV/Å)  pressure/GPa  cycles
   1  -528.63834    488.953        0.3519         2.358      21
   2  -528.66373    498.785        0.3722         1.403      14
   3   -528.7521      498.3        0.0587        -0.007      14
   4  -528.75322    497.675         0.062        -0.044      11
   5  -528.75493    497.178        0.0467         0.033      11
   6  -528.75577    497.932        0.0203         -0.04      12

VASP's OSZICAR for S314, on the final 4×3×3 k-mesh:
       N       E                     dE             d eps       ncg     rms          rms(c)
DAV:   1     0.476117897794E+04    0.47612E+04   -0.11260E+05 15096   0.241E+03
DAV:   2     0.967358172675E+03   -0.37938E+04   -0.34924E+04 13408   0.102E+03
DAV:   3    -0.287335854818E+03   -0.12547E+04   -0.11540E+04 14784   0.564E+02
DAV:   4    -0.603432080816E+03   -0.31610E+03   -0.30519E+03 21248   0.345E+02
DAV:   5    -0.623458080834E+03   -0.20026E+02   -0.19488E+02 20944   0.913E+01
DAV:   6    -0.624282068979E+03   -0.82399E+00   -0.81709E+00 21504   0.189E+01    0.314E+01
DAV:   7    -0.534897312414E+03    0.89385E+02   -0.40866E+01 19352   0.635E+01    0.195E+01
DAV:   8    -0.528607941258E+03    0.62894E+01   -0.31150E+01 21728   0.388E+01    0.121E+01
DAV:   9    -0.529100530464E+03   -0.49259E+00   -0.36166E+00 19864   0.961E+00    0.107E+01
DAV:  10    -0.528940875773E+03    0.15965E+00   -0.34027E+00 20336   0.165E+01    0.307E+00
DAV:  11    -0.528781584347E+03    0.15929E+00   -0.51109E-01 20528   0.739E+00    0.149E+00
DAV:  12    -0.528784372097E+03   -0.27878E-02   -0.31771E-01 21352   0.334E+00    0.106E+00
DAV:  13    -0.528782835802E+03    0.15363E-02   -0.59333E-02 20728   0.233E+00    0.539E-01
DAV:  14    -0.528784522646E+03   -0.16868E-02   -0.22506E-02 18912   0.132E+00    0.229E-01
DAV:  15    -0.528784774020E+03   -0.25137E-03   -0.66047E-03 19552   0.590E-01    0.146E-01
DAV:  16    -0.528784878562E+03   -0.10454E-03   -0.19918E-03 20768   0.428E-01    0.160E-01
DAV:  17    -0.528784934740E+03   -0.56178E-04   -0.13383E-03 20160   0.317E-01    0.463E-02
DAV:  18    -0.528784960059E+03   -0.25319E-04   -0.31874E-04 18904   0.162E-01    0.231E-02
DAV:  19    -0.528784954731E+03    0.53280E-05   -0.34612E-05 13104   0.521E-02
   1 F= -.52878495E+03 E0= -.52878495E+03  d E =-.529473-140  mag=     4.0000

Li2Pb3O7, as DFT relaxed it:
P63; a 8.212, b 8.212, c 5.025, α 90.0, β 90.0, γ 120.0
Li 2a 0.000 0.000 0.453
Li 2b 0.667 0.333 0.905
Pb 6c 0.117 0.400 0.962
O 6c 0.512 0.891 0.210
O 6c 0.943 0.167 0.204
O 2b 0.667 0.333 0.269
Li has 4 or 6 O at 1.83–2.08 Å; Pb has 6 O at 2.11–2.27 Å.

The relaxation of Li2Pb3O7 on the coarser k-mesh, printed by the script:
step   energy/eV  volume/Å³  force/(eV/Å)  pressure/GPa  cycles
   1  -462.43891    285.548        0.3371         4.483       9
   2  -462.56268    292.917        0.0197         0.248      14
   3  -462.56371    293.456        0.0182        -0.027      10

VASP's OSZICAR for Li2Pb3O7, on the final 5×3×3 k-mesh:
       N       E                     dE             d eps       ncg     rms          rms(c)
DAV:   1    -0.462654469102E+03   -0.46265E+03   -0.31508E+00  3024   0.182E+01    0.261E+00
DAV:   2    -0.462593838637E+03    0.60630E-01   -0.41354E-01  4104   0.619E+00    0.151E+00
DAV:   3    -0.462597650729E+03   -0.38121E-02   -0.65526E-02  3856   0.214E+00    0.795E-01
DAV:   4    -0.462599119483E+03   -0.14688E-02   -0.75252E-03  3816   0.947E-01    0.236E-01
DAV:   5    -0.462599484238E+03   -0.36475E-03   -0.10217E-03  4016   0.269E-01    0.477E-02
DAV:   6    -0.462599473516E+03    0.10722E-04   -0.95515E-05  3632   0.112E-01    0.258E-02
DAV:   7    -0.462599449798E+03    0.23718E-04   -0.23019E-05  2384   0.540E-02    0.856E-03
DAV:   8    -0.462599437261E+03    0.12538E-04   -0.10506E-05  1616   0.366E-02    0.230E-03
DAV:   9    -0.462599435324E+03    0.19370E-05   -0.67281E-06  1584   0.257E-02
   1 F= -.46259944E+03 E0= -.46259944E+03  d E =-.113834E-10
